# A search under pressure: K3CrB2O6

DFT here is VASP in r²SCAN+rVV10.

S1 at 8.5 GPa, as DFT relaxed it:
Cc; a 5.897, b 16.597, c 6.412, α 90.0, β 114.2, γ 90.0
K 4a 0.807 0.175 0.530
K 4a 0.429 0.032 0.426
K 4a 0.324 0.144 0.873
Cr 4a 0.929 0.130 0.116
B 4a 0.365 0.481 0.367
B 4a 0.794 0.262 0.978
O 4a 0.697 0.082 0.824
O 4a 0.098 0.039 0.027
O 4a 0.789 0.054 0.269
O 4a 0.479 0.279 0.444
O 4a 0.210 0.280 0.619
O 4a 0.711 0.337 0.900
K has 6 or 7 O at 2.48–2.85 Å; Cr has 6 O at 1.97–2.02 Å; B has 3 O at 1.35–1.39 Å.

VASP's OSZICAR for S1 at 8.5 GPa, and the stress from its OUTCAR, to which the script adds a correction for the finite basis (the Pulay stress):
       N       E                     dE             d eps       ncg     rms          rms(c)
DAV:   1     0.386196002815E+04    0.38620E+04   -0.75583E+04 14544   0.187E+03
DAV:   2     0.528475471723E+03   -0.33335E+04   -0.32012E+04 21128   0.100E+03
DAV:   3    -0.224952591973E+03   -0.75343E+03   -0.70705E+03 26872   0.466E+02
DAV:   4    -0.326834794854E+03   -0.10188E+03   -0.99204E+02 26880   0.185E+02
DAV:   5    -0.335864484966E+03   -0.90297E+01   -0.86347E+01 26880   0.673E+01
DAV:   6    -0.337210804066E+03   -0.13463E+01   -0.12880E+01 26880   0.212E+01    0.549E+01
DAV:   7    -0.237933424924E+03    0.99277E+02   -0.20002E+02 25392   0.878E+01    0.257E+01
DAV:   8    -0.238334302864E+03   -0.40088E+00   -0.16652E+01 25408   0.310E+01    0.198E+01
DAV:   9    -0.236976423275E+03    0.13579E+01   -0.76187E+00 25400   0.206E+01    0.123E+01
DAV:  10    -0.236934195026E+03    0.42228E-01   -0.23022E+00 25624   0.884E+00    0.608E+00
DAV:  11    -0.236983026485E+03   -0.48831E-01   -0.26441E-01 26128   0.447E+00    0.217E+00
DAV:  12    -0.237004449553E+03   -0.21423E-01   -0.39039E-02 25408   0.217E+00    0.113E+00
DAV:  13    -0.237008883989E+03   -0.44344E-02   -0.18145E-02 25128   0.117E+00    0.652E-01
DAV:  14    -0.237013004461E+03   -0.41205E-02   -0.63279E-03 24040   0.524E-01    0.165E-01
DAV:  15    -0.237013198408E+03   -0.19395E-03   -0.10831E-03 25024   0.427E-01    0.624E-02
DAV:  16    -0.237013213876E+03   -0.15467E-04   -0.21320E-04 25080   0.128E-01    0.523E-02
DAV:  17    -0.237013230539E+03   -0.16664E-04   -0.32958E-05 14832   0.103E-01    0.202E-02
DAV:  18    -0.237013244020E+03   -0.13481E-04   -0.38950E-05 16176   0.492E-02    0.113E-02
DAV:  19    -0.237013245587E+03   -0.15666E-05   -0.55164E-06 12032   0.385E-02
   1 F= -.23701325E+03 E0= -.23701325E+03  d E =-.153761E-11  mag=     6.0003
  in kB      81.34415    81.12207    80.80605     0.00000    -0.00000    -0.12839
  external pressure =       81.09 kB  Pullay stress =        0.00 kB

P1 at 8.5 GPa, as DFT relaxed it:
P-1; a 5.646, b 6.817, c 7.593, α 96.1, β 104.5, γ 104.3
K 2i 0.646 0.108 0.355
K 2i 0.205 0.304 0.593
K 2i 0.414 0.678 0.987
Cr 2i 0.093 0.184 0.141
B 2i 0.886 0.159 0.806
B 2i 0.228 0.520 0.290
O 2i 0.909 0.000 0.676
O 2i 0.300 0.731 0.298
O 2i 0.400 0.408 0.287
O 2i 0.109 0.305 0.923
O 2i 0.769 0.035 0.942
O 2i 0.010 0.597 0.718
K has 7 or 8 O at 2.47–2.97 Å; Cr has 6 O at 1.93–2.03 Å; B has 3 or 4 O at 1.36–1.57 Å.

VASP's OSZICAR for P1 at 8.5 GPa, and the stress from its OUTCAR, to which the script adds a correction for the finite basis (the Pulay stress):
       N       E                     dE             d eps       ncg     rms          rms(c)
DAV:   1     0.392419707616E+04    0.39242E+04   -0.75493E+04 14936   0.190E+03
DAV:   2     0.541445616294E+03   -0.33828E+04   -0.32491E+04 21112   0.101E+03
DAV:   3    -0.220474440467E+03   -0.76192E+03   -0.71156E+03 27720   0.472E+02
DAV:   4    -0.324352971133E+03   -0.10388E+03   -0.10130E+03 27776   0.189E+02
DAV:   5    -0.333470004473E+03   -0.91170E+01   -0.88478E+01 27768   0.670E+01
DAV:   6    -0.334770677517E+03   -0.13007E+01   -0.12582E+01 27768   0.217E+01    0.494E+01
DAV:   7    -0.237659378945E+03    0.97111E+02   -0.16234E+02 26304   0.863E+01    0.237E+01
DAV:   8    -0.237101805697E+03    0.55757E+00   -0.17146E+01 25464   0.267E+01    0.186E+01
DAV:   9    -0.236008802477E+03    0.10930E+01   -0.56836E+00 27456   0.162E+01    0.128E+01
DAV:  10    -0.235903782133E+03    0.10502E+00   -0.27125E+00 25832   0.132E+01    0.531E+00
DAV:  11    -0.235966565478E+03   -0.62783E-01   -0.35460E-01 26520   0.496E+00    0.174E+00
DAV:  12    -0.235959075443E+03    0.74900E-02   -0.13449E-01 26032   0.334E+00    0.129E+00
DAV:  13    -0.235963388380E+03   -0.43129E-02   -0.12507E-02 26560   0.991E-01    0.889E-01
DAV:  14    -0.235968919702E+03   -0.55313E-02   -0.92236E-03 24336   0.582E-01    0.218E-01
DAV:  15    -0.235969214471E+03   -0.29477E-03   -0.19102E-03 26256   0.389E-01    0.101E-01
DAV:  16    -0.235969270632E+03   -0.56161E-04   -0.54229E-04 25304   0.160E-01    0.636E-02
DAV:  17    -0.235969272303E+03   -0.16711E-05   -0.90039E-05 22768   0.643E-02    0.364E-02
DAV:  18    -0.235969309356E+03   -0.37053E-04   -0.41483E-05 18192   0.466E-02    0.141E-02
DAV:  19    -0.235969312134E+03   -0.27780E-05   -0.53702E-06 12128   0.424E-02
   1 F= -.23596931E+03 E0= -.23596931E+03  d E =-.625142E-15  mag=     6.0001
  in kB      81.03178    81.13604    80.72238    -0.35631    -0.13486     0.10578
  external pressure =       80.96 kB  Pullay stress =        0.00 kB

S3 at 8.5 GPa, as DFT relaxed it:
Fdd2; a 5.644, b 17.303, c 11.885, α 90.0, β 90.0, γ 90.0
K 8a 0.000 0.000 0.377
K 16b 0.651 0.074 0.217
Cr 8a 0.000 0.000 0.043
B 16b 0.176 0.132 0.198
O 16b 0.615 0.070 0.427
O 16b 0.759 0.084 0.016
O 16b 0.169 0.058 0.163
K has 6 O at 2.47–2.89 Å; Cr has 6 O at 1.95–2.02 Å; B has 3 O at 1.35–1.38 Å.

VASP's OSZICAR for S3 at 8.5 GPa, and the stress from its OUTCAR, to which the script adds a correction for the finite basis (the Pulay stress):
       N       E                     dE             d eps       ncg     rms          rms(c)
DAV:   1     0.384637572313E+04    0.38464E+04   -0.74621E+04 14672   0.190E+03
DAV:   2     0.526734623604E+03   -0.33196E+04   -0.31862E+04 20896   0.994E+02
DAV:   3    -0.225864823848E+03   -0.75260E+03   -0.70660E+03 26864   0.463E+02
DAV:   4    -0.327921702721E+03   -0.10206E+03   -0.99348E+02 26880   0.185E+02
DAV:   5    -0.337051742774E+03   -0.91300E+01   -0.87663E+01 26880   0.673E+01
DAV:   6    -0.338411902943E+03   -0.13602E+01   -0.13049E+01 26880   0.211E+01    0.565E+01
DAV:   7    -0.237934188079E+03    0.10048E+03   -0.22067E+02 25552   0.872E+01    0.263E+01
DAV:   8    -0.238438513280E+03   -0.50433E+00   -0.16485E+01 25648   0.341E+01    0.202E+01
DAV:   9    -0.236938731987E+03    0.14998E+01   -0.85251E+00 25224   0.228E+01    0.121E+01
DAV:  10    -0.236926468320E+03    0.12264E-01   -0.20481E+00 25792   0.791E+00    0.612E+00
DAV:  11    -0.236961587152E+03   -0.35119E-01   -0.24593E-01 26120   0.424E+00    0.239E+00
DAV:  12    -0.236989751099E+03   -0.28164E-01   -0.34913E-02 25680   0.223E+00    0.115E+00
DAV:  13    -0.236994143835E+03   -0.43927E-02   -0.21003E-02 24840   0.121E+00    0.694E-01
DAV:  14    -0.236998535427E+03   -0.43916E-02   -0.83799E-03 24128   0.574E-01    0.160E-01
DAV:  15    -0.236998553121E+03   -0.17694E-04   -0.16430E-03 25032   0.432E-01    0.647E-02
DAV:  16    -0.236998591904E+03   -0.38783E-04   -0.20104E-04 25712   0.128E-01    0.520E-02
DAV:  17    -0.236998606894E+03   -0.14990E-04   -0.30671E-05 15624   0.742E-02    0.234E-02
DAV:  18    -0.236998620346E+03   -0.13451E-04   -0.30599E-05 15064   0.464E-02    0.992E-03
DAV:  19    -0.236998621574E+03   -0.12284E-05   -0.44382E-06 11640   0.357E-02
   1 F= -.23699862E+03 E0= -.23699862E+03  d E =-.369911E-12  mag=     6.0002
  in kB      80.83083    81.61202    81.26583     0.00000    -0.00000    -0.00000
  external pressure =       81.24 kB  Pullay stress =        0.00 kB

KCrO2 at 8.5 GPa, as DFT relaxed it:
P63/mmc; a 2.993, b 2.993, c 11.568, α 90.0, β 90.0, γ 120.0
K 2d 0.333 0.667 0.750
Cr 2a 0.000 0.000 0.000
O 4f 0.333 0.667 0.413
K has 6 O at 2.55 Å; Cr has 6 O at 2.00 Å.

VASP's OSZICAR for KCrO2 at 8.5 GPa, and the stress from its OUTCAR, to which the script adds a correction for the finite basis (the Pulay stress):
       N       E                     dE             d eps       ncg     rms          rms(c)
DAV:   1     0.128710870102E+04    0.12871E+04   -0.37892E+04  5440   0.218E+03
DAV:   2     0.485155051112E+02   -0.12386E+04   -0.11907E+04  7072   0.102E+03
DAV:   3    -0.126868844297E+03   -0.17538E+03   -0.17134E+03  8912   0.360E+02
DAV:   4    -0.137175649760E+03   -0.10307E+02   -0.10145E+02  8288   0.894E+01
DAV:   5    -0.138011531897E+03   -0.83588E+00   -0.81214E+00  7904   0.203E+01
DAV:   6    -0.138144375312E+03   -0.13284E+00   -0.13171E+00  7904   0.580E+00    0.544E+01
DAV:   7    -0.887902310416E+02    0.49354E+02   -0.15581E+02  7680   0.123E+02    0.178E+01
DAV:   8    -0.898254656519E+02   -0.10352E+01   -0.69385E+00  7824   0.307E+01    0.143E+01
DAV:   9    -0.899358921904E+02   -0.11043E+00   -0.12954E+00  8272   0.109E+01    0.102E+01
DAV:  10    -0.898981288418E+02    0.37763E-01   -0.13680E+00  8272   0.160E+01    0.435E+00
DAV:  11    -0.899657432754E+02   -0.67614E-01   -0.11838E-01  7760   0.398E+00    0.132E+00
DAV:  12    -0.899548651851E+02    0.10878E-01   -0.53806E-02  8224   0.327E+00    0.738E-01
DAV:  13    -0.899569001005E+02   -0.20349E-02   -0.13963E-02  8000   0.156E+00    0.496E-01
DAV:  14    -0.899573194961E+02   -0.41940E-03   -0.16124E-03  8384   0.506E-01    0.226E-01
DAV:  15    -0.899575021349E+02   -0.18264E-03   -0.18775E-04  6544   0.173E-01    0.747E-02
DAV:  16    -0.899575403710E+02   -0.38236E-04   -0.94456E-05  8560   0.215E-01    0.211E-02
DAV:  17    -0.899575432473E+02   -0.28764E-05   -0.40445E-06  4768   0.479E-02    0.179E-02
DAV:  18    -0.899575430163E+02    0.23109E-06   -0.97815E-06  5888   0.346E-02
   1 F= -.89957543E+02 E0= -.89957543E+02  d E =-.368504E-64  mag=     5.9998
  in kB      74.79547    74.79547    75.33458     0.00000    -0.00000     0.00000
  external pressure =       74.98 kB  Pullay stress =        0.00 kB

KBO2 at 8.5 GPa, as DFT relaxed it:
C2/c; a 5.296, b 8.996, c 3.931, α 90.0, β 111.2, γ 90.0
K 4e 0.500 0.655 0.750
B 4e 0.500 0.998 0.250
O 8f 0.657 0.914 0.578
K has 8 O at 2.65–2.75 Å; B has 4 O at 1.47 Å.

VASP's OSZICAR for KBO2 at 8.5 GPa, and the stress from its OUTCAR, to which the script adds a correction for the finite basis (the Pulay stress):
       N       E                     dE             d eps       ncg     rms          rms(c)
DAV:   1    -0.732388536953E+02   -0.73239E+02   -0.16490E+00  4952   0.161E+01    0.130E+00
DAV:   2    -0.732315301488E+02    0.73235E-02   -0.93013E-02  6832   0.362E+00    0.627E-01
DAV:   3    -0.732315082012E+02    0.21948E-04   -0.50695E-03  6000   0.712E-01    0.343E-01
DAV:   4    -0.732318225841E+02   -0.31438E-03   -0.94259E-04  6344   0.230E-01    0.999E-02
DAV:   5    -0.732318735419E+02   -0.50958E-04   -0.61913E-05  6304   0.781E-02    0.345E-02
DAV:   6    -0.732318762709E+02   -0.27290E-05   -0.16128E-05  5520   0.278E-02    0.772E-03
DAV:   7    -0.732318761565E+02    0.11442E-06   -0.21946E-06  3912   0.188E-02
   1 F= -.73231876E+02 E0= -.73231876E+02  d E =-.285099E-25
  in kB      83.72388    83.72881    84.06996     0.00000    -0.00000    -0.29264
  external pressure =       83.84 kB  Pullay stress =        0.00 kB
